# Phonons of KMnF4 in DFT: K8MnZn2Co2Cu2PtF24

Calculated with VASP (r²SCAN+rVV10) and phonopy.

## The displacements

| Run | Atom | Displacement (Å) | Energy above the undisplaced cell (meV) | Restoring force over displacement (eV/Å²) | Electronic steps |
| --- | --- | --- | --- | --- | --- |
| 1 | F 1 | −0.0120 −0.0160 −0.0000 | 2.61 | 13.283 | 23 |
| 2 | F 1 | −0.0120 0.0160 −0.0000 | 0.71 | 4.695 | 24 |
| 3 | F 1 | −0.0118 0.0000 −0.0162 | 2.06 | 11.054 | 24 |
| 4 | F 3 | −0.0120 −0.0160 −0.0000 | 1.25 | 4.451 | 24 |
| 5 | F 3 | −0.0120 0.0160 −0.0000 | 2.67 | 12.717 | 24 |
| 6 | F 3 | −0.0118 0.0000 −0.0162 | 1.19 | 4.794 | 24 |
| 7 | F 9 | −0.0120 −0.0160 −0.0000 | 1.33 | 7.486 | 24 |
| 8 | F 9 | −0.0120 0.0160 −0.0000 | 2.48 | 10.755 | 24 |
| 9 | F 9 | −0.0118 0.0000 −0.0162 | 0.75 | 3.619 | 24 |
| 10 | F 17 | −0.0120 −0.0160 −0.0000 | 0.81 | 4.054 | 24 |
| 11 | F 17 | −0.0120 0.0160 −0.0000 | 0.43 | 1.976 | 24 |
| 12 | F 17 | −0.0118 0.0000 −0.0162 | 2.48 | 12.644 | 24 |
| 13 | K 33 | −0.0120 −0.0160 −0.0000 | 0.74 | 3.654 | 24 |
| 14 | K 33 | −0.0120 0.0160 −0.0000 | 0.43 | 2.138 | 23 |
| 15 | K 33 | −0.0118 0.0000 −0.0162 | 0.55 | 2.682 | 24 |
| 16 | Mn 41 | −0.0120 −0.0160 −0.0000 | 5.65 | 28.213 | 24 |
| 17 | Mn 41 | −0.0120 0.0160 −0.0000 | 2.77 | 13.845 | 24 |
| 18 | Mn 41 | −0.0118 0.0000 −0.0162 | 5.85 | 29.304 | 24 |
| 19 | Mn 45 | −0.0120 −0.0160 −0.0000 | 5.62 | 28.041 | 24 |
| 20 | Mn 45 | −0.0120 0.0160 −0.0000 | 6.80 | 34.010 | 24 |
| 21 | Mn 45 | −0.0118 0.0000 −0.0162 | 5.40 | 27.057 | 24 |
| 22 | F 1 | 0.0120 0.0160 0.0000 | 2.90 | 14.286 | 24 |
| 23 | F 1 | 0.0120 −0.0160 0.0000 | 1.16 | 4.642 | 24 |
| 24 | F 1 | 0.0118 0.0000 0.0162 | 2.49 | 11.713 | 24 |
| 25 | F 3 | 0.0120 0.0160 0.0000 | 0.56 | 4.552 | 24 |
| 26 | F 3 | 0.0120 −0.0160 0.0000 | 2.26 | 11.952 | 24 |
| 27 | F 3 | 0.0118 0.0000 0.0162 | 0.74 | 4.844 | 24 |
| 28 | F 9 | 0.0120 0.0160 0.0000 | 1.69 | 7.553 | 24 |
| 29 | F 9 | 0.0120 −0.0160 0.0000 | 2.02 | 11.774 | 24 |
| 30 | F 9 | 0.0118 0.0000 0.0162 | 0.69 | 3.561 | 20 |
| 31 | F 17 | 0.0120 0.0160 0.0000 | 0.83 | 4.123 | 24 |
| 32 | F 17 | 0.0120 −0.0160 0.0000 | 0.37 | 2.011 | 24 |
| 33 | F 17 | 0.0118 0.0000 0.0162 | 2.38 | 11.689 | 23 |
| 34 | K 33 | 0.0120 0.0160 0.0000 | 0.72 | 3.625 | 24 |
| 35 | K 33 | 0.0120 −0.0160 0.0000 | 0.40 | 2.063 | 24 |
| 36 | K 33 | 0.0118 0.0000 0.0162 | 0.52 | 2.681 | 24 |
| 37 | Mn 41 | 0.0120 0.0160 0.0000 | 5.65 | 28.213 | 23 |
| 38 | Mn 41 | 0.0120 −0.0160 0.0000 | 2.77 | 13.845 | 24 |
| 39 | Mn 41 | 0.0118 0.0000 0.0162 | 5.85 | 29.303 | 23 |
| 40 | Mn 45 | 0.0120 0.0160 0.0000 | 5.62 | 28.038 | 23 |
| 41 | Mn 45 | 0.0120 −0.0160 0.0000 | 6.80 | 34.013 | 24 |
| 42 | Mn 45 | 0.0118 0.0000 0.0162 | 5.40 | 27.063 | 24 |

## The run that the report quotes

```
DAV:  17    -0.429640027668E+03   -0.85374E-04   -0.22306E-04 15928   0.132E-01    0.357E-02
DAV:  18    -0.429640071515E+03   -0.43847E-04   -0.12535E-04 16088   0.818E-02    0.324E-02
DAV:  19    -0.429640056456E+03    0.15059E-04   -0.53727E-05 14192   0.574E-02    0.904E-03
DAV:  20    -0.429640054787E+03    0.16689E-05   -0.15274E-05 12112   0.339E-02    0.660E-03
DAV:  21    -0.429640059828E+03   -0.50408E-05   -0.22057E-06  7296   0.180E-02    0.271E-03
DAV:  22    -0.429640062790E+03   -0.29617E-05   -0.11960E-06  6960   0.134E-02    0.134E-03
DAV:  23    -0.429640061402E+03    0.13874E-05   -0.68676E-07  6632   0.117E-02
   1 F= -.42964006E+03 E0= -.42964006E+03  d E =-.481863E-48  mag=    32.0000
```

```
  FREE ENERGIE OF THE ION-ELECTRON SYSTEM (eV)
  ---------------------------------------------------
  free  energy   TOTEN  =      -429.64006140 eV

  energy  without entropy=     -429.64006140  energy(sigma->0) =     -429.64006140
 POSITION                                       TOTAL-FORCE (eV/Angst)
 -----------------------------------------------------------------------------------
     -7.28694     -0.60630     -4.27739        -0.012529      0.005901     -0.004095
    -12.95841     -0.60630     -4.28114        -0.006970      0.007470      0.006299
     -9.64301     -4.30848     -4.35507         0.019727      0.006655      0.001373
     -9.64301      3.29960     -4.35507         0.020692      0.003656     -0.002625
     -4.00682      0.50444     -0.51230         0.251983      0.083144     -0.061587
     -9.67829      0.50444     -0.51604         0.007668     -0.006334     -0.001048
     -7.30084     -3.29960     -3.33422        -0.019296     -0.009373     -0.000857
     -7.30084      4.30848     -3.33422        -0.020272     -0.006394      0.003118
    -12.01473      1.76347     -3.85195         0.006838     -0.018995     -0.003265
     -6.34326      1.76347     -3.84820         0.004220     -0.012747     -0.002726
    -10.56532     -2.04057     -7.68010        -0.002548     -0.006457      0.000921
    -10.56532      5.56751     -7.68010        -0.010186     -0.023575      0.001808
    -10.60059     -1.76347     -3.84108        -0.006721      0.020969      0.001404
     -4.92912     -1.76347     -3.83733        -0.004077      0.014721      0.000760
     -6.37854     -5.56751     -0.00918         0.000799      0.010380     -0.002242
     -6.37854      2.04057     -0.00918         0.007830      0.028927     -0.003199
     -5.06266      0.15894     -5.88262        -0.002065     -0.001409     -0.004814
    -10.73413      0.15894     -5.88637         0.045854      0.026879      0.028674
     -7.32222     -3.19774     -0.43837        -0.013142     -0.017095     -0.002576
     -7.32222      4.41034     -0.43837        -0.006727     -0.008918      0.000120
     -6.20972     -0.15894     -1.80292         0.043996      0.029952      0.033310
    -11.88119     -0.15894     -1.80667        -0.003637      0.001122      0.001034
     -5.09794      3.64510     -2.04360         0.002030     -0.002977      0.004512
     -5.09794     -3.96298     -2.04360         0.000347     -0.001084     -0.008902
    -11.84591      3.96298     -5.64569        -0.001236     -0.003659     -0.003260
    -11.84591     -3.64510     -5.64569         0.000409     -0.005471      0.010123
     -9.62163     -4.41034     -7.25092         0.016996      0.000972      0.002209
     -9.62163      3.19774     -7.25092         0.010698     -0.007473     -0.000474
     -3.98544      0.60630     -3.40815         0.016906     -0.002315      0.008475
     -9.65691      0.60630     -3.41190         0.011295     -0.003934     -0.001890
     -7.26556     -0.50444     -7.17324        -0.032411      0.006710      0.000672
    -12.93703     -0.50444     -7.17699         0.189876      0.092683     -0.052713
     -8.39373     -5.27112     -1.90762         0.010199      0.011000     -0.007227
     -8.39373      2.33696     -1.90762        -0.002978     -0.003124      0.000583
     -8.58540     -1.46708     -1.94264         0.011076      0.004908      0.011333
     -2.91393     -1.46708     -1.93889        -0.000475     -0.009071     -0.005663
     -8.55012     -2.33696     -5.78166        -0.003908     -0.003559     -0.000011
     -8.55012      5.27112     -5.78166         0.009264      0.010401     -0.007704
    -14.02992      1.46708     -5.75039         0.000472     -0.009552     -0.005065
     -8.35845      1.46708     -5.74665         0.012013      0.004341      0.012178
     -5.65952      0.01603     -0.00374        -0.554431     -0.290504      0.042924
     -0.00000      0.00000     -0.00000         0.021524      0.007062     -0.000148
     -5.63619      3.80404     -3.84277        -0.003336      0.002021     -0.013314
     -5.63619     -3.80404     -3.84277         0.000553      0.004948      0.010296
     -5.67147      3.80404     -0.00375         0.000373      0.042079     -0.000619
     -5.67147     -3.80404     -0.00375         0.000674      0.041750     -0.000578
     -5.63619      0.00000     -3.84277        -0.008770     -0.007350      0.007502
    -11.30766      0.00000     -3.84652        -0.008595     -0.007280      0.006976
 -----------------------------------------------------------------------------------
    total drift:                               -0.000346     -0.001106     -0.000939
```

## Frequencies at the wave vectors that the supercell holds, in THz

(0.500, 0.500, 0.500): 2.12 2.12 2.29 2.29 2.77 2.77 2.81 2.81 3.31 3.31 3.35 3.35 3.52 3.52 3.56 3.56 3.91 3.91 3.92 3.92 4.68 4.68 4.76 4.76 4.96 4.96 4.99 4.99 5.06 5.06 5.47 5.47 5.67 5.67 5.91 5.91 6.22 6.22 6.25 6.25 8.08 8.08 8.10 8.10 8.57 8.57 8.59 8.59 8.85 8.85 9.09 9.09 9.52 9.52 9.60 9.60 11.89 11.89 12.68 12.68 15.08 15.08 15.51 15.51 16.83 16.83 17.18 17.18 19.72 19.72 19.78 19.78

Further known sources of error: the phonons' missing dipole–dipole term.
